# A search for the voltage window for S1: Fe5Pd4O2F14

Its self-consistent runs, the preliminary ones and those for corrections included. Energies and band edges depend on the cutoff and k-points, and different programs and functionals share no zero
| Program | Functional | Cutoff (eV) | Cell | Å³/atom | k-points | Energy (eV) | Pressure (GPa) | Largest force (eV/Å) |
| --- | --- | --- | --- | --- | --- | --- | --- | --- |
| VASP | r2scan+rvv10 (spin) | 500 | Fe2F6 | 12.283 | 13 | −67.98417 |  | 0.0476 |
| VASP | r2scan+rvv10 (spin) | 600 | Fe2F6 | 11.911 | 10 | −68.11829 | 0.034 | 0.0013 |
| VASP | r2scan+rvv10 | 500 | Fe2F6 | 11.911 | 13 | −63.11593 |  | 0.6662 |
| VASP | r2scan+rvv10 (spin) | 500 | Fe2F6 | 11.911 | 13 | −67.98976 |  | 0.0117 |
| VASP | r2scan+rvv10 (spin) | 500 | Fe2F6 | 11.911 | 13 | −68.33191 |  | 0.1172 |
| VASP | r2scan+rvv10 (spin) | 500 | Fe4F12 | 11.911 | 16 | −136.20739 |  | 0.1313 |
| VASP | r2scan+rvv10 (spin) | 500 | Fe4F12 | 11.911 | 8 | −136.34126 |  | 0.2055 |
| VASP | r2scan+rvv10 (spin) | 500 | Fe4F12 | 11.911 | 16 | −136.43493 |  | 0.1379 |
| VASP | r2scan+rvv10 (spin) | 600 | Fe2F6 | 11.903 | 10 | −68.47460 | 0.034 | 0.0002 |
| VASP | r2scan+rvv10 (spin) | 500 | Pd2O2 | 12.539 | 18 | −56.13627 |  | 0.0000 |
| VASP | r2scan+rvv10 | 600 | Pd2O2 | 12.369 | 24 | −56.15381 | 0.167 | 0.0000 |
| VASP | r2scan+rvv10 (spin) | 500 | Pd2O2 | 12.369 | 40 | −56.13822 |  | 0.0000 |
| VASP | r2scan+rvv10 | 500 | Pd2O2 | 12.369 | 40 | −56.13822 |  | 0.0000 |
| VASP | r2scan+rvv10 (spin) | 500 | Pd4O4 | 12.369 | 20 | −112.27782 |  | 0.0000 |
| VASP | r2scan+rvv10 | 600 | Pd2O2 | 12.369 | 216 | −56.14972 | 0.126 | 0.0000 |
| VASP | r2scan+rvv10 (spin) | 500 | Fe2O2F2 | 11.070 | 20 | −59.67474 |  | 0.0543 |
| VASP | r2scan+rvv10 (spin) | 600 | Fe2O2F2 | 11.113 | 20 | −59.81402 | −0.053 | 0.0079 |
| VASP | r2scan+rvv10 (spin) | 600 | Fe2O2F2 | 11.113 | 84 | −59.81420 | −0.039 | 0.0099 |
| VASP | r2scan+rvv10 | 500 | Fe2O2F2 | 11.113 | 35 | −56.59176 |  | 0.9421 |
| VASP | r2scan+rvv10 (spin) | 500 | Fe2O2F2 | 11.113 | 35 | −59.67862 |  | 0.0067 |
| VASP | r2scan+rvv10 (spin) | 500 | Fe2O2F2 | 11.113 | 35 | −60.29826 |  | 0.7061 |
| VASP | r2scan+rvv10 (spin) | 500 | Fe4O4F4 | 11.113 | 26 | −120.42319 |  | 0.6860 |
| VASP | r2scan+rvv10 (spin) | 500 | Fe4O4F4 | 11.113 | 22 | −120.48894 |  | 0.7746 |
| VASP | r2scan+rvv10 (spin) | 500 | Fe4O4F4 | 11.113 | 26 | −120.40115 |  | 0.7090 |
| VASP | r2scan+rvv10 (spin) | 500 | Fe4O4F4 | 11.113 | 22 | −119.51899 |  | 0.0749 |
| VASP | r2scan+rvv10 (spin) | 500 | Fe4O4F4 | 11.113 | 26 | −120.40411 |  | 0.7152 |
| VASP | r2scan+rvv10 (spin) | 500 | Fe4O4F4 | 11.113 | 24 | −120.39147 |  | 0.7727 |
| VASP | r2scan+rvv10 (spin) | 600 | Fe2O2F2 | 10.780 | 16 | −60.51371 | 0.125 | 0.0060 |
| VASP | r2scan+rvv10 (spin) | 600 | Fe4O4F4 | 10.821 | 10 | −120.92283 | 0.046 | 0.0096 |
| VASP | r2scan+rvv10 (spin) | 500 | Li4Fe4F16 | 10.171 | 8 | −189.87644 |  | 0.0360 |
| VASP | r2scan+rvv10 (spin) | 600 | Li4Fe4F16 | 10.123 | 8 | −190.12856 | 0.017 | 0.0107 |
| VASP | r2scan+rvv10 | 500 | Li4Fe4F16 | 10.123 | 8 | −178.96947 |  | 1.3684 |
| VASP | r2scan+rvv10 (spin) | 500 | Li4Fe4F16 | 10.123 | 8 | −189.87525 |  | 0.0244 |
| VASP | r2scan+rvv10 (spin) | 500 | Li4Fe4F16 | 10.123 | 8 | −190.15966 |  | 0.1230 |
| VASP | r2scan+rvv10 (spin) | 500 | Li4Fe4F16 | 10.123 | 8 | −189.87895 |  | 0.0230 |
| VASP | r2scan+rvv10 (spin) | 500 | Li4Fe4F16 | 10.123 | 8 | −190.15882 |  | 0.1231 |
| VASP | r2scan+rvv10 (spin) | 600 | Li4Fe4F16 | 10.123 | 24 | −190.41411 | −0.614 | 0.1171 |
| VASP | r2scan+rvv10 (spin) | 500 | Fe4O6 | 10.229 | 13 | −111.10627 |  | 0.0813 |
| VASP | r2scan+rvv10 (spin) | 600 | Fe4O6 | 10.246 | 13 | −111.38241 | 0.034 | 0.0098 |
| VASP | r2scan+rvv10 (spin) | 600 | Fe4O6 | 10.246 | 32 | −111.38109 | 0.055 | 0.0086 |
| VASP | r2scan+rvv10 | 500 | Fe4O6 | 10.246 | 16 | −105.29723 |  | 0.7244 |
| VASP | r2scan+rvv10 (spin) | 500 | Fe4O6 | 10.246 | 16 | −111.11388 |  | 0.0334 |
| VASP | r2scan+rvv10 (spin) | 500 | Fe4O6 | 10.246 | 16 | −112.62923 |  | 0.1549 |
| VASP | r2scan+rvv10 (spin) | 500 | Fe4O6 | 10.246 | 16 | −112.04611 |  | 0.2179 |
| VASP | r2scan+rvv10 (spin) | 500 | Fe4O6 | 10.246 | 16 | −111.85858 |  | 0.4332 |
| VASP | r2scan+rvv10 (spin) | 500 | Fe8O12 | 10.246 | 20 | −223.94568 |  | 0.2150 |
| VASP | r2scan+rvv10 (spin) | 500 | Fe8O12 | 10.246 | 20 | −224.32247 |  | 0.3780 |
| VASP | r2scan+rvv10 (spin) | 600 | Fe4O6 | 9.866 | 6 | −113.00786 | 0.121 | 0.0029 |
| VASP | r2scan+rvv10 (spin) | 500 | Fe2F6 | 13.007 | 13 | −67.94432 |  | 0.0403 |
| VASP | r2scan+rvv10 (spin) | 600 | Fe2F6 | 11.833 | 6 | −68.11519 | 0.335 | 0.0170 |
| VASP | r2scan+rvv10 | 500 | Fe2F6 | 11.833 | 13 | −63.15313 |  | 0.6642 |
| VASP | r2scan+rvv10 (spin) | 500 | Fe2F6 | 11.833 | 13 | −67.98854 |  | 0.0379 |
| VASP | r2scan+rvv10 (spin) | 500 | Fe2F6 | 11.833 | 13 | −68.33250 |  | 0.1039 |
| VASP | r2scan+rvv10 (spin) | 500 | Fe4F12 | 11.833 | 16 | −136.20211 |  | 0.1257 |
| VASP | r2scan+rvv10 (spin) | 500 | Fe4F12 | 11.833 | 8 | −136.34393 |  | 0.2135 |
| VASP | r2scan+rvv10 (spin) | 500 | Fe4F12 | 11.833 | 16 | −136.43116 |  | 0.1335 |
| VASP | r2scan+rvv10 (spin) | 600 | Fe2F6 | 11.918 | 10 | −68.47501 | 0.010 | 0.0039 |
